# Charges and bonding: RbMgAuBr4, polymorph S1

Calculated with VASP (r²SCAN+rVV10, r²SCAN and HSE06).

The nominal charges in RbMgAuBr4 are Rb +1, Mg +2, Au +1 and Br -1.

Charges and bonding of RbMgAuBr4 in polymorph S1
Structure: S1 (P21), 28 atoms
Method: Bader basins of the density in r²SCAN with rVV10, by critic2

Bader charges (e) and basin volumes (Å³), as each element's mean (± is the change with lighter settings and to HSE06, and at least 0.01)
Rb: +0.85 ± 0.01, nominal charge +1, volume 28.3
Mg: +1.67 ± 0.01, nominal charge +2, volume 6.2
Au: +0.14 ± 0.02, nominal charge +1, volume 29.7, sites from +0.13 to +0.16
Br: -0.67 ± 0.01, nominal charge -1, volume 36.3, sites from -0.85 to -0.45
Nominal charges are assumed with the formula, for every polymorph alike, and need not be this structure's oxidation states

Hirshfeld charges (e), as each element's mean
Rb +0.18, Mg +0.27, Au +0.12, Br -0.14

Least density on the line between neighbours (e/Å³), as a mean, with their mean distance and the ELF there
Au–Br: 0.62 at 2.42 Å, ELF 0.37
Mg–Br: 0.15 at 2.68 Å, ELF 0.63
Rb–Br: 0.05 at 3.60 Å, ELF 0.03
Rb–Au: 0.04 at 3.84 Å, ELF 0.02
Only the outer shell of Mg counts in this ELF, which raises it beside that element even where a bond is ionic. A high value there doesn't show covalent bonding.

Range of the smooth density's electrostatic energy at the nuclei, among each element's sites (eV; not core levels: no exchange, correlation or one-centre terms)
Rb 0.07, Mg 0.05, Au 0.30, Br 0.74

Wall time and hardware
Rough PBE steps, only to start the orbitals (for the charges; the 2 starts that it took to settle the electrons), in VASP at 600 eV, 28 atoms of S1 (P21), 8 k-points, 150 bands: 369 s on 60 CPU cores (Intel(R) Xeon(R) Processor)
r²SCAN+rVV10, self-consistent (for the charges; the 2 passes that it took to settle the electrons), in VASP at 600 eV, 28 atoms of S1 (P21), 8 k-points, 150 bands: 767 s on 60 CPU cores (Intel(R) Xeon(R) Processor)
r²SCAN+rVV10, ELF of converged orbitals (for the charges), in VASP at 600 eV, 28 atoms of S1 (P21), 8 k-points, 150 bands: 15 s on 60 CPU cores (Intel(R) Xeon(R) Processor)
Rough PBE steps, only to start the orbitals (for the charges' error bars), in VASP at 500 eV, 28 atoms of S1 (P21), 2 k-points, 150 bands: 29 s on 60 CPU cores (Intel(R) Xeon(R) Processor)
r²SCAN, self-consistent (for the charges' error bars), in VASP at 500 eV, 28 atoms of S1 (P21), 2 k-points, 150 bands: 53 s on 60 CPU cores (Intel(R) Xeon(R) Processor)
HSE06, self-consistent from converged r²SCAN orbitals (for the charges' error bars), in VASP at 500 eV, 28 atoms of S1 (P21), 2 k-points, 150 bands: 128 s on 60 CPU cores (Intel(R) Xeon(R) Processor)
Bader basins in critic2, 28 atoms of S1 (P21), grid 120×180×240: 14.3 s with 16 CPU threads (Intel(R) Xeon(R) Processor)
Hirshfeld charges in critic2, 28 atoms of S1 (P21), grid 120×180×240: 37.4 s with 16 CPU threads (Intel(R) Xeon(R) Processor)
